# A search for the full decomposition for F1-1: Sr3Sn2Mo7O28

Its self-consistent runs, the preliminary ones and those for corrections included. Energies and band edges depend on the cutoff and k-points, and different programs and functionals share no zero
| Program | Functional | Cutoff (eV) | Cell | Å³/atom | k-points | Energy (eV) | Pressure (GPa) | Largest force (eV/Å) |
| --- | --- | --- | --- | --- | --- | --- | --- | --- |
| VASP | r2scan+rvv10 (spin) | 500 | Mo8O24 | 13.628 | 8 | −418.47208 |  | 0.2303 |
| VASP | r2scan+rvv10 | 600 | Mo8O24 | 12.760 | 5 | −418.72739 | 0.097 | 0.0212 |
| VASP | r2scan+rvv10 | 600 | Mo8O24 | 12.760 | 20 | −418.75493 | 0.045 | 0.0512 |
| VASP | r2scan+rvv10 (spin) | 500 | Sn2O4 | 12.091 | 15 | −83.33456 |  | 0.0493 |
| VASP | r2scan+rvv10 | 600 | Sn2O4 | 12.034 | 12 | −83.33603 | −0.226 | 0.0032 |
| VASP | r2scan+rvv10 | 600 | Sn2O4 | 12.034 | 42 | −83.34061 | −0.148 | 0.0051 |
| VASP | r2scan+rvv10 (spin) | 500 | Sr2Mo2O8 | 14.609 | 14 | −172.21588 |  | 0.2178 |
| VASP | r2scan+rvv10 | 600 | Sr2Mo2O8 | 14.387 | 8 | −172.25520 | 0.133 | 0.0395 |
| VASP | r2scan+rvv10 | 600 | Sr2Mo2O8 | 14.387 | 44 | −172.25638 | 0.135 | 0.0398 |
| VASP | r2scan+rvv10 (spin) | 500 | Mo4O12 | 12.693 | 10 | −208.95015 |  | 0.0631 |
| VASP | r2scan+rvv10 | 600 | Mo4O12 | 12.359 | 8 | −208.99247 | −0.015 | 0.0135 |
| VASP | r2scan+rvv10 | 600 | Mo4O12 | 12.359 | 32 | −209.00027 | −0.042 | 0.0364 |
| VASP | r2scan+rvv10 (spin) | 500 | Sr2Sn2 | 34.956 | 12 | −90.98873 |  | 0.0514 |
| VASP | r2scan+rvv10 | 600 | Sr2Sn2 | 34.472 | 18 | −90.98316 | 0.001 | 0.0119 |
| VASP | r2scan+rvv10 | 600 | Sr2Sn2 | 34.472 | 161 | −90.99057 | −0.052 | 0.0433 |
| VASP | r2scan+rvv10 (spin) | 500 | Sr8Sn4 | 38.187 | 6 | −262.77308 |  | 0.0553 |
| VASP | r2scan+rvv10 | 600 | Sr8Sn4 | 37.642 | 6 | −262.79952 | −0.033 | 0.0106 |
| VASP | r2scan+rvv10 | 600 | Sr8Sn4 | 37.642 | 16 | −262.87135 | −0.000 | 0.0202 |
